# A comparison of methods: Ca9Ge4Kr5O27 (part 2 of 2)

The nominal charges in Ca9Ge4Kr5O27 are Ca +2, Ge +4, Kr +4 and O -2.

VASP's OUTCAR for polymorph S4, relaxed in r2SCAN+D3(BJ)
  FREE ENERGIE OF THE ION-ELECTRON SYSTEM (eV)
  ---------------------------------------------------
  free  energy   TOTEN  =      -471.72960918 eV
  energy  without entropy=     -471.72960918  energy(sigma->0) =     -471.72960918
 Edisp (eV)   -3.12611
  in kB      -2.50591    -2.47933    -2.21482     0.00238    -0.00965    -0.00720
  external pressure =       -2.40 kB  Pullay stress =        0.00 kB
 VOLUME and BASIS-vectors are now :
 -----------------------------------------------------------------------------
  energy-cutoff  :      600.00
  volume of cell :      835.26
      direct lattice vectors                 reciprocal lattice vectors
     5.790420961  0.000335503  0.001065602     0.172694264  0.003665957  0.024663872
    -0.176305057  8.298415573  0.001023223    -0.000009534  0.120503019  0.013869160
    -2.439978742 -2.000743420 17.381900740    -0.000010587 -0.000007318  0.057528779
  length of vectors
     5.790421069  8.300288281 17.665982673     0.174485113  0.121298521  0.057528780

VASP's OUTCAR for polymorph S4, relaxed in r2SCAN+D4
  FREE ENERGIE OF THE ION-ELECTRON SYSTEM (eV)
  ---------------------------------------------------
  free  energy   TOTEN  =      -470.98384505 eV
  energy  without entropy=     -470.98384505  energy(sigma->0) =     -470.98384505
  Edisp (eV):   -2.36560
  in kB      -2.19467    -2.13251    -2.05645     0.03013    -0.03281     0.02651
  external pressure =       -2.13 kB  Pullay stress =        0.00 kB
 VOLUME and BASIS-vectors are now :
 -----------------------------------------------------------------------------
  energy-cutoff  :      600.00
  volume of cell :      841.61
      direct lattice vectors                 reciprocal lattice vectors
     5.793202294 -0.000623802  0.008308466     0.172581663  0.003700553  0.024291223
    -0.177764169  8.302479307 -0.001849665    -0.000006844  0.120448880  0.013815472
    -2.419397358 -2.006787773 17.494789767    -0.000081962  0.000010977  0.057149800
  length of vectors
     5.793208285  8.304382347 17.774935998     0.174322081  0.121238608  0.057149860

VASP's OUTCAR for polymorph S4, relaxed in r2SCAN+rVV10
  FREE ENERGIE OF THE ION-ELECTRON SYSTEM (eV)
  ---------------------------------------------------
  free  energy   TOTEN  =      -457.53448475 eV
  energy  without entropy=     -457.53448475  energy(sigma->0) =     -457.53448475
  in kB      -1.65143    -1.59497    -1.66669     0.02884     0.07066    -0.01933
  external pressure =       -1.64 kB  Pullay stress =        0.00 kB
 VOLUME and BASIS-vectors are now :
 -----------------------------------------------------------------------------
  energy-cutoff  :      600.00
  volume of cell :      820.52
      direct lattice vectors                 reciprocal lattice vectors
     5.785489260 -0.000333459 -0.012050551     0.172897938  0.003683994  0.024723796
    -0.176165195  8.287689228 -0.002960744     0.000036230  0.120666686  0.014054880
    -2.405402149 -1.993176181 17.118403433     0.000121718  0.000023463  0.058436498
  length of vectors
     5.785501819  8.289561851 17.401104760     0.174695549  0.121482468  0.058436629

VASP's OUTCAR for polymorph S8, relaxed in r2SCAN+D3(BJ)
  FREE ENERGIE OF THE ION-ELECTRON SYSTEM (eV)
  ---------------------------------------------------
  free  energy   TOTEN  =      -471.74124689 eV
  energy  without entropy=     -471.74124689  energy(sigma->0) =     -471.74124689
 Edisp (eV)   -3.15052
  in kB      -1.48035    -1.43750    -1.55199     0.03278     0.01298     0.14206
  external pressure =       -1.49 kB  Pullay stress =        0.00 kB
 VOLUME and BASIS-vectors are now :
 -----------------------------------------------------------------------------
  energy-cutoff  :      600.00
  volume of cell :      836.61
      direct lattice vectors                 reciprocal lattice vectors
     5.800317724  0.001477080  0.002127586     0.172402413  0.003946873  0.002536566
    -0.189650527  8.284197799 -0.000183556    -0.000032207  0.120711100  0.004001430
    -0.242950107 -0.577208538 17.410688316    -0.000021068  0.000000790  0.057435715
  length of vectors
     5.800318303  8.286368356 17.421947712     0.172466240  0.120777407  0.057435719

VASP's OUTCAR for polymorph S8, relaxed in r2SCAN+D4
  FREE ENERGIE OF THE ION-ELECTRON SYSTEM (eV)
  ---------------------------------------------------
  free  energy   TOTEN  =      -470.99324010 eV
  energy  without entropy=     -470.99324010  energy(sigma->0) =     -470.99324010
  Edisp (eV):   -2.37548
  in kB      -2.16281    -2.11289    -2.15817    -0.01114     0.01998     0.01377
  external pressure =       -2.14 kB  Pullay stress =        0.00 kB
 VOLUME and BASIS-vectors are now :
 -----------------------------------------------------------------------------
  energy-cutoff  :      600.00
  volume of cell :      848.93
      direct lattice vectors                 reciprocal lattice vectors
     5.802774491 -0.000283096  0.025173299     0.172323617  0.003988160  0.001828862
    -0.192244145  8.299237587  0.016140146    -0.000010214  0.120485545  0.003709361
    -0.174504334 -0.542661107 17.625957220    -0.000246102 -0.000116025  0.056728499
  length of vectors
     5.802829101  8.301479558 17.635172263     0.172379463  0.120542632  0.056729151

VASP's OUTCAR for polymorph S8, relaxed in r2SCAN+rVV10
  FREE ENERGIE OF THE ION-ELECTRON SYSTEM (eV)
  ---------------------------------------------------
  free  energy   TOTEN  =      -457.55330041 eV
  energy  without entropy=     -457.55330041  energy(sigma->0) =     -457.55330041
  in kB      -2.25460    -2.28029    -2.24702     0.04567    -0.01739     0.01075
  external pressure =       -2.26 kB  Pullay stress =        0.00 kB
 VOLUME and BASIS-vectors are now :
 -----------------------------------------------------------------------------
  energy-cutoff  :      600.00
  volume of cell :      826.73
      direct lattice vectors                 reciprocal lattice vectors
     5.800995764 -0.004647413 -0.018663213     0.172393896  0.003869975  0.002050979
    -0.185304557  8.280137110 -0.048050188     0.000107505  0.120792713  0.003336148
    -0.194142568 -0.475295029 17.215378270     0.000187192  0.000341342  0.058099135
  length of vectors
     5.801027648  8.282349737 17.223032418     0.172449525  0.120838822  0.058100439

VASP's OUTCAR for polymorph S6, relaxed in r2SCAN+D3(BJ)
  FREE ENERGIE OF THE ION-ELECTRON SYSTEM (eV)
  ---------------------------------------------------
  free  energy   TOTEN  =      -471.73166139 eV
  energy  without entropy=     -471.73166139  energy(sigma->0) =     -471.73166139
 Edisp (eV)   -3.09877
  in kB      -1.49909    -1.39600    -1.38878     0.00381    -0.00371    -0.08177
  external pressure =       -1.43 kB  Pullay stress =        0.00 kB
 VOLUME and BASIS-vectors are now :
 -----------------------------------------------------------------------------
  energy-cutoff  :      600.00
  volume of cell :      848.80
      direct lattice vectors                 reciprocal lattice vectors
     5.777838424  0.001608218 -0.002430141     0.173076853  0.004951994  0.007429485
    -0.237534280  8.288992413  0.008701408    -0.000026872  0.120624424  0.015937753
    -0.693683595 -2.341542582 17.720728501     0.000023748 -0.000058551  0.056424282
  length of vectors
     5.777839159  8.292399741 17.888215037     0.173307001  0.121672776  0.056424317

VASP's OUTCAR for polymorph S6, relaxed in r2SCAN+D4
  FREE ENERGIE OF THE ION-ELECTRON SYSTEM (eV)
  ---------------------------------------------------
  free  energy   TOTEN  =      -471.03609423 eV
  energy  without entropy=     -471.03609423  energy(sigma->0) =     -471.03609423
  Edisp (eV):   -2.37147
  in kB      -1.86003    -1.70411    -1.96699     0.06665    -0.09386    -0.05062
  external pressure =       -1.84 kB  Pullay stress =        0.00 kB
 VOLUME and BASIS-vectors are now :
 -----------------------------------------------------------------------------
  energy-cutoff  :      600.00
  volume of cell :      863.98
      direct lattice vectors                 reciprocal lattice vectors
     5.777111334 -0.000165134 -0.015440863     0.173117557  0.004989690  0.007679461
    -0.240046957  8.298994658  0.019133020     0.000044964  0.120462009  0.015534836
    -0.732286949 -2.323261570 18.017421578     0.000148313 -0.000123645  0.055491922
  length of vectors
     5.777131971  8.302487636 18.181343977     0.173359625  0.121459576  0.055492258

VASP's OUTCAR for polymorph S6, relaxed in r2SCAN+rVV10
  FREE ENERGIE OF THE ION-ELECTRON SYSTEM (eV)
  ---------------------------------------------------
  free  energy   TOTEN  =      -457.52392100 eV
  energy  without entropy=     -457.52392100  energy(sigma->0) =     -457.52392100
  in kB      -1.76563    -1.52888    -1.54898    -0.00778     0.04605     0.03067
  external pressure =       -1.61 kB  Pullay stress =        0.00 kB
 VOLUME and BASIS-vectors are now :
 -----------------------------------------------------------------------------
  energy-cutoff  :      600.00
  volume of cell :      837.39
      direct lattice vectors                 reciprocal lattice vectors
     5.776681830 -0.008587423  0.033136901     0.173068422  0.004766036  0.008441316
    -0.227401667  8.283824136 -0.014803273     0.000087316  0.120748308  0.016070340
    -0.789394855 -2.328394325 17.499231163    -0.000327652  0.000093121  0.057142978
  length of vectors
     5.776783254  8.286958005 17.671096617     0.173339694  0.121813043  0.057143993

VASP's OUTCAR for Ca2GeO4, relaxed in r2SCAN+D3(BJ)
  FREE ENERGIE OF THE ION-ELECTRON SYSTEM (eV)
  ---------------------------------------------------
  free  energy   TOTEN  =      -328.68450076 eV
  energy  without entropy=     -328.68450076  energy(sigma->0) =     -328.68450076
 Edisp (eV)   -2.69566
  in kB      -3.33731    -3.41066    -3.09252     0.00000     0.00000     0.00000
  external pressure =       -3.28 kB  Pullay stress =        0.00 kB
 VOLUME and BASIS-vectors are now :
 -----------------------------------------------------------------------------
  energy-cutoff  :      600.00
  volume of cell :      399.68
      direct lattice vectors                 reciprocal lattice vectors
     0.000000000  0.000000000 -5.228005595    -0.000000000 -0.000000000 -0.191277531
     0.000000000 -6.746795662  0.000000000    -0.000000000 -0.148218510 -0.000000000
   -11.331226525  0.000000000  0.000000000    -0.088251700 -0.000000000 -0.000000000
  length of vectors
     5.228005595  6.746795662 11.331226525     0.191277531  0.148218510  0.088251700

VASP's OUTCAR for Ca2GeO4, relaxed in r2SCAN+D4
  FREE ENERGIE OF THE ION-ELECTRON SYSTEM (eV)
  ---------------------------------------------------
  free  energy   TOTEN  =      -327.81032923 eV
  energy  without entropy=     -327.81032923  energy(sigma->0) =     -327.81032923
  Edisp (eV):   -1.81223
  in kB      -3.23240    -3.12000    -2.85504     0.00000    -0.00000     0.00000
  external pressure =       -3.07 kB  Pullay stress =        0.00 kB
 VOLUME and BASIS-vectors are now :
 -----------------------------------------------------------------------------
  energy-cutoff  :      600.00
  volume of cell :      401.07
      direct lattice vectors                 reciprocal lattice vectors
     0.000000000  0.000000000 -5.231474155    -0.000000000 -0.000000000 -0.191150710
     0.000000000 -6.754290132  0.000000000    -0.000000000 -0.148054049 -0.000000000
   -11.350403169  0.000000000  0.000000000    -0.088102597 -0.000000000 -0.000000000
  length of vectors
     5.231474155  6.754290132 11.350403169     0.191150710  0.148054049  0.088102597

VASP's OUTCAR for Ca2GeO4, relaxed in r2SCAN+rVV10
  FREE ENERGIE OF THE ION-ELECTRON SYSTEM (eV)
  ---------------------------------------------------
  free  energy   TOTEN  =      -319.14253942 eV
  energy  without entropy=     -319.14253942  energy(sigma->0) =     -319.14253942
  in kB      -2.61467    -2.45381    -2.59276     0.00000    -0.00000     0.00000
  external pressure =       -2.55 kB  Pullay stress =        0.00 kB
 VOLUME and BASIS-vectors are now :
 -----------------------------------------------------------------------------
  energy-cutoff  :      600.00
  volume of cell :      399.99
      direct lattice vectors                 reciprocal lattice vectors
     0.000000000  0.000000000 -5.230613662    -0.000000000 -0.000000000 -0.191182157
     0.000000000 -6.748384455  0.000000000    -0.000000000 -0.148183614 -0.000000000
   -11.331667723  0.000000000  0.000000000    -0.088248264 -0.000000000 -0.000000000
  length of vectors
     5.230613662  6.748384455 11.331667723     0.191182157  0.148183614  0.088248264

VASP's OUTCAR for Kr, relaxed in r2SCAN+D3(BJ)
  FREE ENERGIE OF THE ION-ELECTRON SYSTEM (eV)
  ---------------------------------------------------
  free  energy   TOTEN  =       -12.62051631 eV
  energy  without entropy=      -12.62051631  energy(sigma->0) =      -12.62051631
 Edisp (eV)   -0.06014
  in kB      -0.15820    -0.15820    -0.15820     0.00000    -0.00000     0.00000
  external pressure =       -0.16 kB  Pullay stress =        0.00 kB
 VOLUME and BASIS-vectors are now :
 -----------------------------------------------------------------------------
  energy-cutoff  :      600.00
  volume of cell :       46.38
      direct lattice vectors                 reciprocal lattice vectors
     0.000000000  2.851770111  2.851770111    -0.175329701  0.175329701  0.175329701
     2.851770111  0.000000000  2.851770111     0.175329701 -0.175329701  0.175329701
     2.851770111  2.851770111  0.000000000     0.175329701  0.175329701 -0.175329701
  length of vectors
     4.033011968  4.033011968  4.033011968     0.303679950  0.303679950  0.303679950

VASP's OUTCAR for Kr, relaxed in r2SCAN+D4
  FREE ENERGIE OF THE ION-ELECTRON SYSTEM (eV)
  ---------------------------------------------------
  free  energy   TOTEN  =       -12.61072802 eV
  energy  without entropy=      -12.61072802  energy(sigma->0) =      -12.61072802
  Edisp (eV):   -0.04964
  in kB      -0.14276    -0.14276    -0.14276    -0.00000     0.00000    -0.00000
  external pressure =       -0.14 kB  Pullay stress =        0.00 kB
 VOLUME and BASIS-vectors are now :
 -----------------------------------------------------------------------------
  energy-cutoff  :      600.00
  volume of cell :       46.99
      direct lattice vectors                 reciprocal lattice vectors
     0.000000000  2.864135525  2.864135525    -0.174572745  0.174572745  0.174572745
     2.864135525  0.000000000  2.864135525     0.174572745 -0.174572745  0.174572745
     2.864135525  2.864135525  0.000000000     0.174572745  0.174572745 -0.174572745
  length of vectors
     4.050499305  4.050499305  4.050499305     0.302368864  0.302368864  0.302368864

VASP's OUTCAR for Kr, relaxed in r2SCAN+rVV10
  FREE ENERGIE OF THE ION-ELECTRON SYSTEM (eV)
  ---------------------------------------------------
  free  energy   TOTEN  =       -12.26941365 eV
  energy  without entropy=      -12.26941365  energy(sigma->0) =      -12.26941365
  in kB      -0.23174    -0.23174    -0.23174     0.00000     0.00000     0.00000
  external pressure =       -0.23 kB  Pullay stress =        0.00 kB
 VOLUME and BASIS-vectors are now :
 -----------------------------------------------------------------------------
  energy-cutoff  :      600.00
  volume of cell :       43.88
      direct lattice vectors                 reciprocal lattice vectors
    -0.000000000  2.799385870  2.799385870    -0.178610604  0.178610604  0.178610604
     2.799385870 -0.000000000  2.799385870     0.178610604 -0.178610604  0.178610604
     2.799385870  2.799385870 -0.000000000     0.178610604  0.178610604 -0.178610604
  length of vectors
     3.958929464  3.958929464  3.958929464     0.309362640  0.309362640  0.309362640

VASP's OUTCAR for CaO2, relaxed in r2SCAN+D3(BJ)
  FREE ENERGIE OF THE ION-ELECTRON SYSTEM (eV)
  ---------------------------------------------------
  free  energy   TOTEN  =       -61.59343491 eV
  energy  without entropy=      -61.59343491  energy(sigma->0) =      -61.59343491
 Edisp (eV)   -0.56963
  in kB      -1.69413    -1.60024    -1.56456    -0.00000     0.00000    -0.00105
  external pressure =       -1.62 kB  Pullay stress =        0.00 kB
 VOLUME and BASIS-vectors are now :
 -----------------------------------------------------------------------------
  energy-cutoff  :      600.00
  volume of cell :       72.87
      direct lattice vectors                 reciprocal lattice vectors
     0.000000000 -3.540852407  0.000000000    -0.141697494 -0.282417871 -0.078142885
    -3.528666861  1.770426203  0.000041592    -0.283392966  0.000000000  0.015176833
    -0.312336255  1.770426203 -5.832171889    -0.000002021  0.000000000 -0.171462602
  length of vectors
     3.540852407  3.947898018  6.102965822     0.325490928  0.283799065  0.171462602

VASP's OUTCAR for CaO2, relaxed in r2SCAN+D4
  FREE ENERGIE OF THE ION-ELECTRON SYSTEM (eV)
  ---------------------------------------------------
  free  energy   TOTEN  =       -61.37331984 eV
  energy  without entropy=      -61.37331984  energy(sigma->0) =      -61.37331984
  Edisp (eV):   -0.34726
  in kB      -1.68041    -1.62948    -1.58210     0.00000    -0.00000     0.00592
  external pressure =       -1.63 kB  Pullay stress =        0.00 kB
 VOLUME and BASIS-vectors are now :
 -----------------------------------------------------------------------------
  energy-cutoff  :      600.00
  volume of cell :       73.21
      direct lattice vectors                 reciprocal lattice vectors
    -0.000000000 -3.546370922  0.000000000    -0.141502001 -0.281978400 -0.078040750
    -3.533849635  1.773185461  0.000599606    -0.282974955  0.000000000  0.015107968
    -0.311872504  1.773185461 -5.841427911    -0.000029047  0.000000000 -0.171189469
  length of vectors
     3.546370922  3.953767859  6.112587928     0.324999990  0.283377973  0.171189471

VASP's OUTCAR for CaO2, relaxed in r2SCAN+rVV10
  FREE ENERGIE OF THE ION-ELECTRON SYSTEM (eV)
  ---------------------------------------------------
  free  energy   TOTEN  =       -59.81777240 eV
  energy  without entropy=      -59.81777240  energy(sigma->0) =      -59.81777240
  in kB      -1.18899    -1.80652    -1.71230     0.00000     0.00000    -0.01366
  external pressure =       -1.57 kB  Pullay stress =        0.00 kB
 VOLUME and BASIS-vectors are now :
 -----------------------------------------------------------------------------
  energy-cutoff  :      600.00
  volume of cell :       72.85
      direct lattice vectors                 reciprocal lattice vectors
    -0.000000000 -3.540802820  0.000000000    -0.141821391 -0.282421827 -0.077980974
    -3.527683842  1.770401410  0.003860275    -0.283455165  0.000000000  0.015489324
    -0.318699525  1.770401410 -5.832212254    -0.000187616 -0.000000000 -0.171451272
  length of vectors
     3.540802820  3.947010177  6.103326168     0.325509489  0.283878055  0.171451374

VASP's OUTCAR for O, relaxed in r2SCAN+D3(BJ)
  FREE ENERGIE OF THE ION-ELECTRON SYSTEM (eV)
  ---------------------------------------------------
  free  energy   TOTEN  =       -12.11888612 eV
  energy  without entropy=      -12.11888612  energy(sigma->0) =      -12.11888612
 Edisp (eV)   -0.04265
  in kB      -1.95288    -1.95288    -2.33577    -0.00000    -0.00000    -0.00000
  external pressure =       -2.08 kB  Pullay stress =        0.00 kB
 VOLUME and BASIS-vectors are now :
 -----------------------------------------------------------------------------
  energy-cutoff  :      600.00
  volume of cell :       37.23
      direct lattice vectors                 reciprocal lattice vectors
    -3.394642907 -0.000000000 -0.000000000    -0.294581795 -0.170076878  0.178694906
     1.697321454 -2.939846994  0.000000000    -0.000000000 -0.340153757  0.089347453
     1.697321454  0.979948998  3.730753624    -0.000000000 -0.000000000  0.268042358
  length of vectors
     3.394642907  3.394642907  4.214228608     0.384234886  0.351692402  0.268042358

VASP's OUTCAR for O, relaxed in r2SCAN+D4
  FREE ENERGIE OF THE ION-ELECTRON SYSTEM (eV)
  ---------------------------------------------------
  free  energy   TOTEN  =       -12.12012270 eV
  energy  without entropy=      -12.12012270  energy(sigma->0) =      -12.12012270
  Edisp (eV):   -0.04382
  in kB      -1.93146    -1.93146    -2.33528    -0.00000    -0.00000    -0.00000
  external pressure =       -2.07 kB  Pullay stress =        0.00 kB
 VOLUME and BASIS-vectors are now :
 -----------------------------------------------------------------------------
  energy-cutoff  :      600.00
  volume of cell :       37.28
      direct lattice vectors                 reciprocal lattice vectors
    -3.396906403  0.000000000 -0.000000000    -0.294385503 -0.169963549  0.178685161
     1.698453202 -2.941807240  0.000000000    -0.000000000 -0.339927099  0.089342581
     1.698453202  0.980602413  3.730957074    -0.000000000  0.000000000  0.268027742
  length of vectors
     3.396906403  3.396906403  4.215016614     0.384029712  0.351471947  0.268027742

VASP's OUTCAR for O, relaxed in r2SCAN+rVV10
  FREE ENERGIE OF THE ION-ELECTRON SYSTEM (eV)
  ---------------------------------------------------
  free  energy   TOTEN  =       -11.62551658 eV
  energy  without entropy=      -11.62551658  energy(sigma->0) =      -11.62551658
  in kB      -3.28263    -3.28263    -3.58480     0.00000     0.00000    -0.00000
  external pressure =       -3.38 kB  Pullay stress =        0.00 kB
 VOLUME and BASIS-vectors are now :
 -----------------------------------------------------------------------------
  energy-cutoff  :      600.00
  volume of cell :       34.52
      direct lattice vectors                 reciprocal lattice vectors
    -3.271115492 -0.000000000  0.000000000    -0.305706112 -0.176499506  0.178959936
     1.635557746 -2.832869115  0.000000000     0.000000000 -0.352999012  0.089479968
     1.635557746  0.944289705  3.725228571     0.000000000  0.000000000  0.268439904
  length of vectors
     3.271115492  3.271115492  4.176608684     0.395771350  0.364163380  0.268439904

VASP's OUTCAR for O2 gas, relaxed in r2SCAN+D3(BJ)
  FREE ENERGIE OF THE ION-ELECTRON SYSTEM (eV)
  ---------------------------------------------------
  free  energy   TOTEN  =       -12.04109698 eV
  energy  without entropy=      -12.04109698  energy(sigma->0) =      -12.04109698
 Edisp (eV)   -0.00177
  in kB      -0.03931    -0.03340    -0.06119    -0.00003    -0.00231     0.00131
  external pressure =       -0.04 kB  Pullay stress =        0.00 kB
 VOLUME and BASIS-vectors are now :
 -----------------------------------------------------------------------------
  energy-cutoff  :      600.00
  volume of cell :     1634.34
      direct lattice vectors                 reciprocal lattice vectors
    11.284980000 -0.000000000 -0.000000000     0.088613360 -0.000000000 -0.000000000
     0.000000000 11.338940000  0.000000000     0.000000000  0.088191665 -0.000000000
     0.000000000  0.000000000 12.772320000    -0.000000000 -0.000000000  0.078294311
  length of vectors
    11.284980000 11.338940000 12.772320000     0.088613360  0.088191665  0.078294311

VASP's OUTCAR for O2 gas, relaxed in r2SCAN+D4
  FREE ENERGIE OF THE ION-ELECTRON SYSTEM (eV)
  ---------------------------------------------------
  free  energy   TOTEN  =       -12.04110728 eV
  energy  without entropy=      -12.04110728  energy(sigma->0) =      -12.04110728
  Edisp (eV):   -0.00178
  in kB      -0.03931    -0.03340    -0.06123    -0.00003    -0.00231     0.00130
  external pressure =       -0.04 kB  Pullay stress =        0.00 kB
 VOLUME and BASIS-vectors are now :
 -----------------------------------------------------------------------------
  energy-cutoff  :      600.00
  volume of cell :     1634.34
      direct lattice vectors                 reciprocal lattice vectors
    11.284980000 -0.000000000 -0.000000000     0.088613360 -0.000000000 -0.000000000
     0.000000000 11.338940000  0.000000000     0.000000000  0.088191665 -0.000000000
     0.000000000  0.000000000 12.772320000    -0.000000000 -0.000000000  0.078294311
  length of vectors
    11.284980000 11.338940000 12.772320000     0.088613360  0.088191665  0.078294311

VASP's OUTCAR for O2 gas, relaxed in r2SCAN+rVV10
  FREE ENERGIE OF THE ION-ELECTRON SYSTEM (eV)
  ---------------------------------------------------
  free  energy   TOTEN  =       -11.51831383 eV
  energy  without entropy=      -11.51831383  energy(sigma->0) =      -11.51831383
  in kB      -0.04052    -0.03480    -0.06120    -0.00007    -0.00222     0.00103
  external pressure =       -0.05 kB  Pullay stress =        0.00 kB
 VOLUME and BASIS-vectors are now :
 -----------------------------------------------------------------------------
  energy-cutoff  :      600.00
  volume of cell :     1634.34
      direct lattice vectors                 reciprocal lattice vectors
    11.284980000 -0.000000000 -0.000000000     0.088613360 -0.000000000 -0.000000000
     0.000000000 11.338940000  0.000000000     0.000000000  0.088191665 -0.000000000
     0.000000000  0.000000000 12.772320000     0.000000000 -0.000000000  0.078294311
  length of vectors
    11.284980000 11.338940000 12.772320000     0.088613360  0.088191665  0.078294311

VASP's OUTCAR for CaO, relaxed in r2SCAN+D3(BJ)
  FREE ENERGIE OF THE ION-ELECTRON SYSTEM (eV)
  ---------------------------------------------------
  free  energy   TOTEN  =       -24.71554447 eV
  energy  without entropy=      -24.71554447  energy(sigma->0) =      -24.71554447
 Edisp (eV)   -0.26553
  in kB      -1.72681    -1.72681    -1.72681     0.00000    -0.00000     0.00000
  external pressure =       -1.73 kB  Pullay stress =        0.00 kB
 VOLUME and BASIS-vectors are now :
 -----------------------------------------------------------------------------
  energy-cutoff  :      600.00
  volume of cell :       27.14
      direct lattice vectors                 reciprocal lattice vectors
    -0.000000000  2.385103427  2.385103427    -0.209634515  0.209634515  0.209634515
     2.385103427 -0.000000000  2.385103427     0.209634515 -0.209634515  0.209634515
     2.385103427  2.385103427  0.000000000     0.209634515  0.209634515 -0.209634515
  length of vectors
     3.373045615  3.373045615  3.373045615     0.363097631  0.363097631  0.363097631

VASP's OUTCAR for CaO, relaxed in r2SCAN+D4
  FREE ENERGIE OF THE ION-ELECTRON SYSTEM (eV)
  ---------------------------------------------------
  free  energy   TOTEN  =       -24.57691744 eV
  energy  without entropy=      -24.57691744  energy(sigma->0) =      -24.57691744
  Edisp (eV):   -0.12551
  in kB      -1.83579    -1.83579    -1.83579    -0.00000    -0.00000     0.00000
  external pressure =       -1.84 kB  Pullay stress =        0.00 kB
 VOLUME and BASIS-vectors are now :
 -----------------------------------------------------------------------------
  energy-cutoff  :      600.00
  volume of cell :       27.32
      direct lattice vectors                 reciprocal lattice vectors
    -0.000000000  2.390509704  2.390509704    -0.209160414  0.209160414  0.209160414
     2.390509704 -0.000000000  2.390509704     0.209160414 -0.209160414  0.209160414
     2.390509704  2.390509704  0.000000000     0.209160414  0.209160414 -0.209160414
  length of vectors
     3.380691245  3.380691245  3.380691245     0.362276464  0.362276464  0.362276464

VASP's OUTCAR for CaO, relaxed in r2SCAN+rVV10
  FREE ENERGIE OF THE ION-ELECTRON SYSTEM (eV)
  ---------------------------------------------------
  free  energy   TOTEN  =       -24.03057717 eV
  energy  without entropy=      -24.03057717  energy(sigma->0) =      -24.03057717
  in kB      -1.61380    -1.61380    -1.61380     0.00000     0.00000    -0.00000
  external pressure =       -1.61 kB  Pullay stress =        0.00 kB
 VOLUME and BASIS-vectors are now :
 -----------------------------------------------------------------------------
  energy-cutoff  :      600.00
  volume of cell :       27.25
      direct lattice vectors                 reciprocal lattice vectors
    -0.000000000  2.388453618  2.388453618    -0.209340469  0.209340469  0.209340469
     2.388453618  0.000000000  2.388453618     0.209340469 -0.209340469  0.209340469
     2.388453618  2.388453618  0.000000000     0.209340469  0.209340469 -0.209340469
  length of vectors
     3.377783500  3.377783500  3.377783500     0.362588328  0.362588328  0.362588328

VASP's OUTCAR for Kr gas, relaxed in r2SCAN+D3(BJ)
  FREE ENERGIE OF THE ION-ELECTRON SYSTEM (eV)
  ---------------------------------------------------
  free  energy   TOTEN  =       -12.51180576 eV
  energy  without entropy=      -12.51180576  energy(sigma->0) =      -12.51180576
 Edisp (eV)   -0.00017
  in kB      -0.00326    -0.00333    -0.00332     0.00000     0.00000     0.00000
  external pressure =       -0.00 kB  Pullay stress =        0.00 kB
 VOLUME and BASIS-vectors are now :
 -----------------------------------------------------------------------------
  energy-cutoff  :      600.00
  volume of cell :     1441.88
      direct lattice vectors                 reciprocal lattice vectors
    11.000000000  0.000000000  0.000000000     0.090909091  0.000000000  0.000000000
     0.000000000 11.300000000  0.000000000     0.000000000  0.088495575  0.000000000
     0.000000000  0.000000000 11.600000000     0.000000000  0.000000000  0.086206897
  length of vectors
    11.000000000 11.300000000 11.600000000     0.090909091  0.088495575  0.086206897

VASP's OUTCAR for Kr gas, relaxed in r2SCAN+D4
  FREE ENERGIE OF THE ION-ELECTRON SYSTEM (eV)
  ---------------------------------------------------
  free  energy   TOTEN  =       -12.51180002 eV
  energy  without entropy=      -12.51180002  energy(sigma->0) =      -12.51180002
  Edisp (eV):   -0.00016
  in kB      -0.00325    -0.00331    -0.00331     0.00000     0.00000     0.00000
  external pressure =       -0.00 kB  Pullay stress =        0.00 kB
 VOLUME and BASIS-vectors are now :
 -----------------------------------------------------------------------------
  energy-cutoff  :      600.00
  volume of cell :     1441.88
      direct lattice vectors                 reciprocal lattice vectors
    11.000000000  0.000000000  0.000000000     0.090909091  0.000000000  0.000000000
     0.000000000 11.300000000  0.000000000     0.000000000  0.088495575  0.000000000
     0.000000000  0.000000000 11.600000000     0.000000000  0.000000000  0.086206897
  length of vectors
    11.000000000 11.300000000 11.600000000     0.090909091  0.088495575  0.086206897

VASP's OUTCAR for Kr gas, relaxed in r2SCAN+rVV10
  FREE ENERGIE OF THE ION-ELECTRON SYSTEM (eV)
  ---------------------------------------------------
  free  energy   TOTEN  =       -12.13964499 eV
  energy  without entropy=      -12.13964499  energy(sigma->0) =      -12.13964499
  in kB      -0.00324    -0.00345    -0.00334    -0.00000     0.00000     0.00000
  external pressure =       -0.00 kB  Pullay stress =        0.00 kB
 VOLUME and BASIS-vectors are now :
 -----------------------------------------------------------------------------
  energy-cutoff  :      600.00
  volume of cell :     1441.88
      direct lattice vectors                 reciprocal lattice vectors
    11.000000000  0.000000000  0.000000000     0.090909091  0.000000000  0.000000000
     0.000000000 11.300000000  0.000000000     0.000000000  0.088495575  0.000000000
     0.000000000  0.000000000 11.600000000     0.000000000  0.000000000  0.086206897
  length of vectors
    11.000000000 11.300000000 11.600000000     0.090909091  0.088495575  0.086206897
